# Powder patterns and thermal motion: RbVPo3, polymorph S4

DFT here is VASP in r²SCAN+rVV10.

The nominal charges in RbVPo3 are Rb +1, V +5 and Po -2.

Conventional cell of polymorph S4 at 300 K, from DFT's static cell and PET-MAD's expansion by zero-point and thermal motion together
| Space group | a (Å) | b | c | α (°) | β | γ |
| --- | --- | --- | --- | --- | --- | --- |
| P1 | 8.020 | 7.975 | 17.641 | 100.8 | 89.1 | 120.0 |

Its highest X-ray peaks from 2θ = 3.1° to 70°, simulated for a wavelength of 1.5406 Å and lines 0.12° wide, each given by the reflection that adds the most at its top
| h k l | d (Å) | 2θ (°) | Peak's height (highest = 100) |
| --- | --- | --- | --- |
| 0 0 5 | 3.451 | 25.79 | 100 |
| 0 2 −3 | 3.218 | 27.70 | 39 |
| 2 0 2 | 3.112 | 28.66 | 33 |
| 2 0 −3 | 3.090 | 28.87 | 34 |
| 0 2 2 | 2.945 | 30.33 | 39 |
| 2 2 −1 | 1.995 | 45.43 | 24 |

Mean square displacements in S4 at 300 K, in PET-MAD (Å²)
| V | Rb | Po |
| --- | --- | --- |
| 0.0251 | 0.0606 | 0.0378 |

Limits and warnings
Texture, absorption, anomalous scattering and diffuse scattering are left out.
The peaks' angles have no error bar, since PET-MAD's relaxed structure is too far from DFT's for their lines to be compared.
For these phonons DFT's structure of S4 was relaxed afresh in PET-MAD, which changed it by 3.2% in volume and up to 0.32 Å in an atom's place. Only the thermal motion and expansion come from the result, which can differ from the search's structure too.
In S4 49% of the rms force at 600 K isn't harmonic, so its values at that temperature and above are rough.
For Rb in S4 47% of the rms force isn't harmonic at 300 K, so that element's motion is rough from there.
No separate long-range electric term is added to the phonons, so the splitting of longitudinal from transverse optical modes is missing at Γ and rough near it.
No neutron scattering length is tabulated for Po in pymatgen, so there is no neutron pattern.

Potential
The potential here is PET-MAD (pet-mad-s v1.6.0), an open one that learned r²SCAN and covers these elements. It has no spin–orbit coupling, and no bar covers that. Po is given a mass of 208.98, and the heat and damage of radioactive decay are left out.


The expansion behind the warm cell proved to hang on the size of the strains used to find it, so that cell and its lines' angles
  are rough.